# Powder patterns and thermal motion: CeV3SbF20, polymorph S131

DFT here is VASP in r²SCAN+rVV10.

The nominal charges in CeV3SbF20 are Ce +3, V +4, Sb +5 and F -1.

Conventional cell of polymorph S131 at 300 K, from DFT's static cell and the learned potential's expansion by zero-point and thermal motion together
| Space group | a (Å) | b | c | α (°) | β | γ |
| --- | --- | --- | --- | --- | --- | --- |
| P1 | 6.419 | 6.680 | 9.288 | 73.6 | 85.5 | 69.2 |

Its highest X-ray peaks from 2θ = 3.1° to 70°, simulated for a wavelength of 1.5406 Å and lines 0.12° wide, each given by the reflection that adds the most at its top, and how far the learned potential's own cell would shift that
| h k l | d (Å) | 2θ (°) | Peak's height (highest = 100) | Shift in 2θ (°) |
| --- | --- | --- | --- | --- |
| 1 0 0 | 5.999 | 14.75 | 80 | −0.31 |
| 1 1 0 | 5.258 | 16.85 | 48 | −0.24 |
| 1 0 −1 | 5.033 | 17.61 | 100 | −0.30 |
| 0 0 2 | 4.454 | 19.92 | 63 | −0.15 |
| 1 1 2 | 3.835 | 23.17 | 62 | −0.10 |
| 0 2 1 | 3.116 | 28.63 | 40 | 0.18 |

Mean square displacements in S131 at 300 K, in the learned potential (Å²)
| F | V | Sb | Ce |
| --- | --- | --- | --- |
| 0.0236 | 0.0133 | 0.0173 | 0.0109 |

Limits and warnings
Texture, absorption, anomalous scattering and diffuse scattering are left out.
The neutron pattern is the nuclei's alone, with no magnetic lines.
In S131 46% of the rms force at 600 K isn't harmonic, so its values at that temperature and above are rough.
No separate long-range electric term is added to the phonons, so the splitting of longitudinal from transverse optical modes is missing at Γ and rough near it.
